# A search for the first reaction for F3-1: Na4MnSiPt2Pb4CSeF36

Its self-consistent runs, the preliminary ones and those for corrections included. Energies and band edges depend on the cutoff and k-points, and different programs and functionals share no zero
| Program | Functional | Cutoff (eV) | Cell | Å³/atom | k-points | Energy (eV) | Pressure (GPa) | Largest force (eV/Å) |
| --- | --- | --- | --- | --- | --- | --- | --- | --- |
| VASP | r2scan+rvv10 (spin) | 500 | C2F8 | 15.412 | 13 | −62.23795 |  | 0.0774 |
| VASP | r2scan+rvv10 | 600 | C2F8 | 11.809 | 9 | −62.41822 | −0.097 | 0.0255 |
| VASP | r2scan+rvv10 | 600 | C2F8 | 11.789 | 12 | −62.41856 | 0.085 | 0.0128 |
| VASP | r2scan+rvv10 | 600 | C2F8 | 11.789 | 57 | −62.41869 | −0.056 | 0.0126 |
| VASP | r2scan+rvv10 (spin) | 500 | Pb4F8 | 16.100 | 12 | −275.77993 |  | 0.0422 |
| VASP | r2scan+rvv10 | 600 | Pb4F8 | 15.566 | 9 | −275.79955 | 0.082 | 0.0083 |
| VASP | r2scan+rvv10 | 600 | Pb4F8 | 15.566 | 28 | −275.79921 | 0.017 | 0.0084 |
| VASP | r2scan+rvv10 (spin) | 500 | F12Mn2Na4 | 12.813 | 9 | −132.09667 |  | 0.0546 |
| VASP | r2scan+rvv10 (spin) | 600 | F12Mn2Na4 | 12.633 | 6 | −132.11144 | 0.012 | 0.0038 |
| VASP | r2scan+rvv10 | 500 | F12Mn2Na4 | 12.633 | 6 | −125.92114 |  | 0.1809 |
| VASP | r2scan+rvv10 (spin) | 500 | F12Mn2Na4 | 12.633 | 6 | −132.09822 |  | 0.0323 |
| VASP | r2scan+rvv10 (spin) | 500 | F12Mn2Na4 | 12.633 | 6 | −132.09770 |  | 0.0301 |
| VASP | r2scan+rvv10 (spin) | 500 | F24Mn4Na8 | 12.633 | 9 | −264.18797 |  | 0.0324 |
| VASP | r2scan+rvv10 (spin) | 500 | F12Mn2Na4 | 12.633 | 9 | −132.09672 |  | 0.0326 |
| VASP | r2scan+rvv10 (spin) | 600 | F12Mn2Na4 | 12.633 | 18 | −132.11116 | 0.102 | 0.0036 |
| VASP | r2scan+rvv10 (spin) | 500 | Pt1Pb1F6 | 13.181 | 12 | −139.65798 |  | 0.0287 |
| VASP | r2scan+rvv10 | 600 | Pt1Pb1F6 | 12.814 | 12 | −139.67131 | 0.007 | 0.0065 |
| VASP | r2scan+rvv10 | 600 | Pt1Pb1F6 | 12.814 | 46 | −139.67311 | −0.004 | 0.0064 |
| VASP | r2scan+rvv10 (spin) | 500 | Se4Pb4F24 | 14.896 | 7 | −414.54296 |  | 0.2742 |
| VASP | r2scan+rvv10 | 600 | Se4Pb4F24 | 14.107 | 5 | −414.62531 | 0.047 | 0.0155 |
| VASP | r2scan+rvv10 | 600 | Se4Pb4F24 | 14.107 | 20 | −414.62282 | −0.005 | 0.0150 |
| VASP | r2scan+rvv10 (spin) | 500 | Pb1Mn1F6 | 12.716 | 12 | −110.29624 |  | 0.0325 |
| VASP | r2scan+rvv10 (spin) | 600 | Pb1Mn1F6 | 12.463 | 12 | −110.31733 | −0.087 | 0.0268 |
| VASP | r2scan+rvv10 | 500 | Pb1Mn1F6 | 12.463 | 12 | −107.39823 |  | 0.0822 |
| VASP | r2scan+rvv10 (spin) | 500 | Pb1Mn1F6 | 12.463 | 12 | −110.30834 |  | 0.0230 |
| VASP | r2scan+rvv10 (spin) | 500 | Pb2Mn2F12 | 12.463 | 6 | −220.62034 |  | 0.0262 |
| VASP | r2scan+rvv10 (spin) | 500 | Pb2Mn2F12 | 12.463 | 14 | −220.61624 |  | 0.0215 |
| VASP | r2scan+rvv10 (spin) | 500 | Pb1Mn1F6 | 12.463 | 13 | −110.30546 |  | 0.0224 |
| VASP | r2scan+rvv10 (spin) | 600 | Pb1Mn1F6 | 12.463 | 38 | −110.31721 | −0.010 | 0.0267 |
| VASP | r2scan+rvv10 (spin) | 500 | Na6Pt3F18 | 14.117 | 6 | −286.09240 |  | 0.0504 |
| VASP | r2scan+rvv10 | 600 | Na6Pt3F18 | 13.855 | 3 | −286.05420 | −0.038 | 0.0093 |
| VASP | r2scan+rvv10 | 600 | Na6Pt3F18 | 13.855 | 14 | −286.05767 | −0.304 | 0.0066 |
| VASP | r2scan+rvv10 (spin) | 500 | Si1Pb1F6 | 12.097 | 12 | −106.62931 |  | 0.0433 |
| VASP | r2scan+rvv10 | 600 | Si1Pb1F6 | 11.846 | 12 | −106.63113 | 0.112 | 0.0025 |
| VASP | r2scan+rvv10 | 600 | Si1Pb1F6 | 11.846 | 38 | −106.63112 | 0.053 | 0.0035 |
| VASP | r2scan+rvv10 (spin) | 500 | Pb14F34 | 15.029 | 6 | −992.50444 |  | 0.1544 |
| VASP | r2scan+rvv10 | 600 | Pb14F34 | 14.532 | 6 | −992.61120 | 0.059 | 0.0180 |
| VASP | r2scan+rvv10 | 600 | Pb14F34 | 14.532 | 19 | −992.61122 | 0.007 | 0.0180 |
| VASP | r2scan+rvv10 (spin) | 500 | Se4F24 | 15.523 | 6 | −174.17859 |  | 0.0724 |
| VASP | r2scan+rvv10 | 600 | Se4F24 | 12.815 | 6 | −174.39667 | −0.060 | 0.0059 |
| VASP | r2scan+rvv10 | 600 | Se4F24 | 12.775 | 6 | −174.39912 | 0.009 | 0.0018 |
| VASP | r2scan+rvv10 | 600 | Se4F24 | 12.775 | 18 | −174.40057 | −0.052 | 0.0015 |
| VASP | r2scan+rvv10 (spin) | 500 | Pb12F32 | 14.817 | 6 | −863.26729 |  | 0.1136 |
| VASP | r2scan+rvv10 | 600 | Pb12F32 | 14.122 | 4 | −863.42749 | 0.050 | 0.0105 |
| VASP | r2scan+rvv10 | 600 | Pb12F32 | 14.122 | 20 | −863.42576 | −0.016 | 0.0097 |
| VASP | r2scan+rvv10 (spin) | 500 | Se3F18 | 15.443 | 8 | −130.55826 |  | 0.0925 |
| VASP | r2scan+rvv10 | 600 | Se3F18 | 12.706 | 4 | −130.78710 | 0.010 | 0.0367 |
| VASP | r2scan+rvv10 | 600 | Se3F18 | 12.748 | 6 | −130.78794 | −0.015 | 0.0097 |
| VASP | r2scan+rvv10 | 600 | Se3F18 | 12.748 | 27 | −130.78881 | −0.028 | 0.0083 |
| VASP | r2scan+rvv10 (spin) | 500 | Na4Se4F20 | 14.483 | 8 | −187.91937 |  | 0.3881 |
| VASP | r2scan+rvv10 | 600 | Na4Se4F20 | 14.000 | 6 | −187.93230 | 0.013 | 0.0110 |
| VASP | r2scan+rvv10 | 600 | Na4Se4F20 | 14.000 | 20 | −187.93483 | 0.003 | 0.0100 |
| VASP | r2scan+rvv10 (spin) | 500 | Pb8F20 | 14.749 | 7 | −569.67365 |  | 0.0669 |
| VASP | r2scan+rvv10 | 600 | Pb8F20 | 14.455 | 5 | −569.66620 | 0.010 | 0.0055 |
| VASP | r2scan+rvv10 | 600 | Pb8F20 | 14.455 | 16 | −569.66569 | −0.024 | 0.0059 |
| VASP | r2scan+rvv10 (spin) | 500 | Se1F6 | 13.087 | 14 | −43.61358 |  | 0.0098 |
| VASP | r2scan+rvv10 | 600 | Se1F6 | 12.813 | 10 | −43.59124 | −0.003 | 0.0031 |
| VASP | r2scan+rvv10 | 600 | Se1F6 | 12.813 | 40 | −43.59173 | −0.032 | 0.0027 |
